# The study of a defect in HSE06 for F1-1: Mg2SbP3O12

Its self-consistent runs, the preliminary ones and those for corrections included. Energies and band edges depend on the cutoff and k-points, and different programs and functionals share no zero. A gap that is reported also takes in k-points off these meshes
| Program | Functional | Cutoff (eV) | Cell | Å³/atom | k-points | Energy (eV) | Band edges on its mesh (eV) | Pressure (GPa) | Largest force (eV/Å) |
| --- | --- | --- | --- | --- | --- | --- | --- | --- | --- |
| Our DFT code | r2scan+rvv10 | 500 | Mg4Sb2P6O24 | 10.974 | 14 | −38914.01121 | 5.6115 8.7457 | 0.381 | 0.0859 |
| Our DFT code | r2scan+rvv10 | 500 | Mg4Sb2P6O24 | 11.007 | 14 | −38914.01433 | 5.5717 8.7302 | 0.002 | 0.0079 |
| Our DFT code | r2scan+rvv10 | 500 | Mg4Sb2P6O24 | 11.007 | 61 | −38914.01441 | 5.5745 8.7301 | 0.002 | 0.0078 |
| Our DFT code | r2scan (the frozen core as stored) | 500 | Mg4Sb2P6O24 | 11.007 | 14 | −38929.07176 | 5.5774 8.7493 | 0.895 | 0.0992 |
| Our DFT code | r2scan (the frozen core as stored) | 500 | Mg4Sb2P6O24 | 11.007 | 61 | −38929.07184 | 5.5807 8.7493 | 0.895 | 0.0992 |
| Our DFT code | r2scan (the frozen core as stored) | 500 | Mg4Sb2P6O24 | 11.007 | 61 | −38929.07184 | 5.5807 8.7493 |  |  |
| Our DFT code | hse06 (the frozen core as stored) | 500 | Mg4Sb2P6O24 | 11.007 | 14 | −38845.29284 | 4.7057 9.0309 |  |  |
| Our DFT code | r2scan (the frozen core as stored) | 500 | Mg4Sb2P6O24 | 11.007 | 31 | −38929.07180 | 5.5807 8.7493 | 0.895 | 0.0992 |
| VASP | r2scan | 420 | Mg4Sb2P6O24 | 11.007 | 31 | −353.47626 |  | −3.066 | 0.2289 |
| VASP | r2scan+rvv10 | 420 | Mg4Sb2P6O24 | 11.007 | 31 | −347.81626 |  | −3.993 | 0.1560 |
| Our DFT code | r2scan | 500 | Mg4Sb2P6O24 | 11.007 | 14 | −38929.10563 | 5.5808 8.7545 | 1.010 | 0.0694 |
| Our DFT code | r2scan | 500 | Mg4Sb2P6O24 | 11.007 | 61 | −38929.10571 | 5.5840 8.7545 | 1.011 | 0.0694 |
| Our DFT code | r2scan | 500 | Mg4Sb2P6O24 | 11.007 | 14 | −38929.10563 | 5.5808 8.7545 |  |  |

Its other runs
| Program | Run | Functional | Cutoff or basis | Atoms | k-mesh | Charge | Energy (eV) | Levels round the gap (eV) |
| --- | --- | --- | --- | --- | --- | --- | --- | --- |
| VASP | supercell | pbesol | 300 eV | 108 | one point |  | −765.63297 | 3.363 3.400 5.973 6.083 |
| VASP | supercell | pbesol | 300 eV | 107 | one point | +2 | −765.01900 | 3.377 3.508 5.214 5.982 |
| VASP | supercell | pbesol | 300 eV | 107 | one point | +2 | −764.35149 | 3.370 3.492 4.765 5.860 |
| VASP | supercell | pbesol | 300 eV | 107 | one point | +2 | −765.23525 | 3.373 3.471 5.084 5.977 |
| VASP | supercell | pbesol | 300 eV | 107 | one point |  | −756.71958 | 3.437 4.037 5.940 6.055 |
| VASP | supercell | pbesol | 300 eV | 107 | one point | +1 | −760.86701 | 3.383 3.888 5.989 6.130; 3.346 3.384 4.899 6.007 |
| VASP | supercell | pbesol | 300 eV | 107 | one point | +1 | −761.03887 | 3.384 3.509 5.870 6.033; 3.322 3.388 4.851 5.883 |
| VASP | supercell | pbesol | 300 eV | 107 | one point | +1 | −760.86634 | 3.385 3.891 5.988 6.125; 3.336 3.387 4.899 6.007 |
| VASP | supercell | r2scan+rvv10 | 420 eV | 108 | one point |  | −1043.46599 | 2.649 2.683 6.015 6.125 |
| VASP | supercell | r2scan+rvv10 | 420 eV | 107 | one point | +2 | −1041.19254 | 2.658 2.775 5.134 6.024 |
| VASP | supercell | r2scan+rvv10 | 420 eV | 107 | one point |  | −1033.34981 | 2.709 3.632 5.988 6.103 |
| VASP | supercell | r2scan+rvv10 | 420 eV | 107 | one point | +1 | −1037.48592 | 2.691 2.825 5.896 6.089; 2.616 2.695 5.201 5.914 |
| VASP | supercell | hse06 | 420 eV | 107 | one point | +2 | −920.41937 | 1.774 1.893 5.396 6.336 |
| VASP | supercell | hse06 | 420 eV | 108 | one point |  | −923.72996 | 1.760 1.797 6.309 6.418 |
| VASP | supercell | hse06 | 420 eV | 107 | one point | +1 | −916.64151 | 1.810 2.182 6.189 6.385; 1.728 1.812 5.479 6.204 |
| VASP | supercell | hse06 | 420 eV | 107 | one point |  | −912.58049 | 1.849 3.008 6.282 6.401 |
